# More states and competing phases in DFT: Na3LiGa2Cu3Ag3I12

DFT here is VASP in r²SCAN+rVV10.

NaI, as DFT relaxed it:
Fm-3m; a 6.393, b 6.393, c 6.393, α 90.0, β 90.0, γ 90.0
Na 4a 0.000 0.000 0.000
I 4b 0.500 0.000 0.000
Na has 6 I at 3.20 Å.

The relaxation of NaI on the coarser k-mesh, printed by the script:
step  energy/eV  volume/Å³  force/(eV/Å)  pressure/GPa  cycles
   1  -30.58025     66.655             0        -0.348      11
   2  -30.58191     65.331             0         -0.01      10

VASP's OSZICAR for NaI, on the final 6×6×6 k-mesh:
       N       E                     dE             d eps       ncg     rms          rms(c)
DAV:   1    -0.305935900810E+02   -0.30594E+02   -0.49303E-01   684   0.444E+00    0.155E+00
DAV:   2    -0.305846030360E+02    0.89870E-02   -0.35191E-02   800   0.178E+00    0.111E+00
DAV:   3    -0.305829560221E+02    0.16470E-02   -0.88199E-03   816   0.832E-01    0.106E-01
DAV:   4    -0.305827688035E+02    0.18722E-03   -0.66542E-04   852   0.227E-01    0.465E-02
DAV:   5    -0.305826507345E+02    0.11807E-03   -0.51509E-05   732   0.445E-02    0.153E-02
DAV:   6    -0.305826125908E+02    0.38144E-04   -0.34429E-06   860   0.121E-02    0.779E-03
DAV:   7    -0.305826044087E+02    0.81821E-05   -0.20701E-07   708   0.300E-03    0.255E-03
DAV:   8    -0.305826046063E+02   -0.19761E-06   -0.82112E-09   432   0.666E-04
   1 F= -.30582605E+02 E0= -.30582605E+02  d E =-.226090E-12

CuI, as DFT relaxed it:
F-43m; a 5.984, b 5.984, c 5.984, α 90.0, β 90.0, γ 90.0
Cu 4a 0.000 0.000 0.000
I 4c 0.250 0.250 0.250
Cu has 4 I at 2.59 Å.

The relaxation of CuI on the coarser k-mesh, printed by the script:
step  energy/eV  volume/Å³  force/(eV/Å)  pressure/GPa  cycles
   1  -35.21668      54.25             0        -0.625       8
   2  -35.21744     53.173             0         0.251      11
   3  -35.21813     53.573             0        -0.071      11

VASP's OSZICAR for CuI, on the final 7×7×7 k-mesh:
       N       E                     dE             d eps       ncg     rms          rms(c)
DAV:   1    -0.353660454538E+02   -0.35366E+02   -0.15287E+00  1536   0.102E+01    0.426E+00
DAV:   2    -0.352813486466E+02    0.84697E-01   -0.21625E+00  1776   0.159E+01    0.263E+00
DAV:   3    -0.352251609474E+02    0.56188E-01   -0.43620E-01  1728   0.582E+00    0.629E-01
DAV:   4    -0.352254848214E+02   -0.32387E-03   -0.75972E-03  1696   0.671E-01    0.438E-01
DAV:   5    -0.352255708837E+02   -0.86062E-04   -0.44479E-04  1728   0.873E-02    0.798E-02
DAV:   6    -0.352255584438E+02    0.12440E-04   -0.70327E-05  1824   0.758E-02    0.126E-02
DAV:   7    -0.352255599090E+02   -0.14652E-05   -0.35249E-06  1744   0.832E-03    0.641E-03
DAV:   8    -0.352255597568E+02    0.15217E-06   -0.11685E-06  1632   0.104E-02
   1 F= -.35225560E+02 E0= -.35225560E+02  d E =-.160410E-21

GaCu18, as DFT relaxed it:
R-3; a 11.018, b 11.018, c 6.197, α 90.0, β 90.0, γ 120.0
Ga 3a 0.000 0.000 0.000
Cu 18f 0.702 0.615 0.666
Cu 18f 0.210 0.684 0.002
Cu 18f 0.106 0.841 0.000
Ga has 12 neighbours at 2.54 Å; Cu has 12 neighbours at 2.51–2.54 Å.

The relaxation of GaCu18 on the coarser k-mesh, printed by the script:
step   energy/eV  volume/Å³  force/(eV/Å)  pressure/GPa  cycles
   1  -201.23682    220.944        0.0483        -2.801      21
   2  -201.27461    217.095        0.0028         0.166      13
   3  -201.27454    217.306        0.0006        -0.078      14
   4  -201.28755    217.306        0.0191        -0.102      16
   5  -201.28801    217.176        0.0011        -0.068      16

VASP's OSZICAR for GaCu18, on the final 7×6×6 k-mesh:
       N       E                     dE             d eps       ncg     rms          rms(c)
DAV:   1    -0.202024931516E+03   -0.20202E+03   -0.69455E+00 34920   0.225E+01    0.112E+01
DAV:   2    -0.201512184439E+03    0.51275E+00   -0.67161E+00 31720   0.398E+01    0.724E+00
DAV:   3    -0.201358096640E+03    0.15409E+00   -0.19924E+00 31886   0.298E+01    0.293E+00
DAV:   4    -0.201289475628E+03    0.68621E-01   -0.18116E-01 34752   0.109E+01    0.155E+00
DAV:   5    -0.201298756592E+03   -0.92810E-02   -0.10987E-01 51528   0.189E+00    0.191E+00
DAV:   6    -0.201301650118E+03   -0.28935E-02   -0.22864E-02 47984   0.955E-01    0.263E+00
DAV:   7    -0.201301210420E+03    0.43970E-03   -0.20862E-02 44144   0.964E-01    0.134E+00
DAV:   8    -0.201301601234E+03   -0.39081E-03   -0.35135E-03 50940   0.613E-01    0.148E+00
DAV:   9    -0.201301752828E+03   -0.15159E-03   -0.12403E-03 44984   0.497E-01    0.208E+00
DAV:  10    -0.201301015364E+03    0.73746E-03   -0.79131E-04 36100   0.387E-01    0.500E-01
DAV:  11    -0.201301099717E+03   -0.84353E-04   -0.33309E-04 38336   0.212E-01    0.895E-01
DAV:  12    -0.201301068905E+03    0.30812E-04   -0.12004E-04 47138   0.546E-02    0.797E-01
DAV:  13    -0.201301012210E+03    0.56695E-04   -0.21397E-06 22256   0.141E-02    0.659E-01
DAV:  14    -0.201300786811E+03    0.22540E-03   -0.48299E-05 33980   0.879E-02    0.839E-02
DAV:  15    -0.201300753426E+03    0.33385E-04   -0.29770E-05 33104   0.401E-02    0.922E-02
DAV:  16    -0.201300753622E+03   -0.19657E-06   -0.42189E-06 20520   0.120E-02
   1 F= -.20130075E+03 E0= -.20128801E+03  d E =-.254944E-01

LiGaI4, as DFT relaxed it:
P21/c; a 8.052, b 7.361, c 14.688, α 90.0, β 92.8, γ 90.0
Li 4e 0.852 0.994 0.622
Ga 4e 0.703 0.825 0.401
I 4e 0.063 0.330 0.686
I 4e 0.314 0.171 0.944
I 4e 0.812 0.151 0.432
I 4e 0.568 0.316 0.195
Li has 6 I at 2.87–3.12 Å; Ga has 4 I at 2.54–2.59 Å.

The relaxation of LiGaI4 on the coarser k-mesh, printed by the script:
step   energy/eV  volume/Å³  force/(eV/Å)  pressure/GPa  cycles
   1  -469.68773    940.858        0.0694        -0.423      17
   2  -469.75293    922.152        0.0769        -0.318       9
   3  -469.84059    896.224        0.0574        -0.196      10
   4  -469.88798    870.565        0.0419        -0.016       9
   5  -469.88938    864.282        0.0179          0.05      11
   6  -469.89202    869.537        0.0132        -0.007      11

VASP's OSZICAR for LiGaI4, on the final 3×3×2 k-mesh:
       N       E                     dE             d eps       ncg     rms          rms(c)
DAV:   1    -0.469958768245E+03   -0.46996E+03   -0.60977E+00  2112   0.119E+01    0.732E+00
DAV:   2    -0.469928770915E+03    0.29997E-01   -0.48440E-01  2872   0.404E+00    0.498E+00
DAV:   3    -0.469935687928E+03   -0.69170E-02   -0.11173E-01  2784   0.155E+00    0.263E+00
DAV:   4    -0.469935492976E+03    0.19495E-03   -0.22035E-02  3312   0.584E-01    0.241E+00
DAV:   5    -0.469934046136E+03    0.14468E-02   -0.38968E-03  3504   0.163E-01    0.161E+00
DAV:   6    -0.469930905275E+03    0.31409E-02   -0.26839E-03  2376   0.272E-01    0.185E+00
DAV:   7    -0.469933083323E+03   -0.21780E-02   -0.65534E-04  2432   0.112E-01    0.440E-01
DAV:   8    -0.469933053624E+03    0.29699E-04   -0.24437E-04  2840   0.318E-02    0.543E-01
DAV:   9    -0.469932764083E+03    0.28954E-03   -0.10987E-05  1760   0.162E-02    0.307E-01
DAV:  10    -0.469932618323E+03    0.14576E-03   -0.37797E-06  1616   0.108E-02    0.104E-01
DAV:  11    -0.469932387346E+03    0.23098E-03   -0.39918E-06  1584   0.899E-03    0.152E-01
DAV:  12    -0.469932423894E+03   -0.36548E-04   -0.23803E-06  1552   0.112E-02    0.110E-01
DAV:  13    -0.469932473950E+03   -0.50056E-04   -0.25715E-06  1520   0.667E-03    0.577E-02
DAV:  14    -0.469932502210E+03   -0.28260E-04   -0.13812E-06  1488   0.901E-03    0.258E-02
DAV:  15    -0.469932521813E+03   -0.19603E-04   -0.12665E-06  1472   0.371E-03    0.616E-03
DAV:  16    -0.469932525703E+03   -0.38899E-05   -0.47535E-07  1472   0.417E-03
   1 F= -.46993253E+03 E0= -.46993253E+03  d E =-.211294E-13

GaCu19, as DFT relaxed it:
P4/mmm; a 3.650, b 3.650, c 17.178, α 90.0, β 90.0, γ 90.0
Ga 1c 0.500 0.500 0.000
Cu 1a 0.000 0.000 0.000
Cu 2g 0.000 0.000 0.203
Cu 2g 0.000 0.000 0.401
Cu 4i 0.000 0.500 0.103
Cu 4i 0.000 0.500 0.302
Cu 2e 0.000 0.500 0.500
Cu 2h 0.500 0.500 0.203
Cu 2h 0.500 0.500 0.401
Ga has 12 neighbours at 2.54–2.58 Å; Cu has 12 neighbours at 2.49–2.58 Å.

The relaxation of GaCu19 on the coarser k-mesh, printed by the script:
step   energy/eV  volume/Å³  force/(eV/Å)  pressure/GPa  cycles
   1  -211.64782    232.248        0.0648        -2.618      72
   2   -211.7249    230.096         0.043        -1.393      18
   3  -211.75418    228.752        0.0176         0.129      16
   4  -211.75558    228.902        0.0042         0.106      15
   5  -211.75524    229.043        0.0021        -0.442      17
   6  -211.75595    228.889        0.0008         0.046      16

VASP's OSZICAR for GaCu19, on the final 9×9×2 k-mesh:
       N       E                     dE             d eps       ncg     rms          rms(c)
DAV:   1     0.290614978113E+04    0.29061E+04   -0.12760E+05  8400   0.247E+03
DAV:   2     0.268287578389E+02   -0.28793E+04   -0.27862E+04  8216   0.684E+02
DAV:   3    -0.264067465645E+03   -0.29090E+03   -0.25796E+03  8680   0.272E+02
DAV:   4    -0.288437652664E+03   -0.24370E+02   -0.23675E+02 14120   0.865E+01
DAV:   5    -0.288969574452E+03   -0.53192E+00   -0.53077E+00 12176   0.126E+01
DAV:   6    -0.288993268187E+03   -0.23694E-01   -0.23685E-01 15968   0.171E+00    0.426E+01
DAV:   7    -0.213865922452E+03    0.75127E+02   -0.46414E+01  8936   0.563E+01    0.241E+01
DAV:   8    -0.213013021876E+03    0.85290E+00   -0.67990E+00 13088   0.130E+01    0.210E+01
DAV:   9    -0.213855351566E+03   -0.84233E+00   -0.23959E-01  9472   0.395E+00    0.220E+01
DAV:  10    -0.211616680283E+03    0.22387E+01   -0.51343E+00  8616   0.182E+01    0.170E+01
DAV:  11    -0.213272128637E+03   -0.16554E+01   -0.12364E+01  8928   0.249E+01    0.150E+01
DAV:  12    -0.211864795804E+03    0.14073E+01   -0.49312E+00  8800   0.226E+01    0.558E+00
DAV:  13    -0.211896914789E+03   -0.32119E-01   -0.26006E-01  9912   0.539E+00    0.731E+00
DAV:  14    -0.211884047645E+03    0.12867E-01   -0.41690E-02 12472   0.127E+00    0.777E+00
DAV:  15    -0.211787886581E+03    0.96161E-01   -0.11867E-01 10024   0.265E+00    0.971E+00
DAV:  16    -0.211748577536E+03    0.39309E-01   -0.82130E-01  9040   0.839E+00    0.338E+00
DAV:  17    -0.211738278862E+03    0.10299E-01   -0.83440E-02 10168   0.315E+00    0.346E+00
DAV:  18    -0.211722536335E+03    0.15743E-01   -0.31407E-02  9680   0.184E+00    0.323E+00
DAV:  19    -0.211724083126E+03   -0.15468E-02   -0.67994E-03 13944   0.466E-01    0.341E+00
DAV:  20    -0.211723414580E+03    0.66855E-03   -0.77693E-04 12048   0.335E-01    0.333E+00
DAV:  21    -0.211720228726E+03    0.31859E-02   -0.94526E-03  9304   0.823E-01    0.289E+00
DAV:  22    -0.211721280102E+03   -0.10514E-02   -0.20320E-03 11840   0.372E-01    0.278E+00
DAV:  23    -0.211720972298E+03    0.30780E-03   -0.13603E-03  9512   0.388E-01    0.258E+00
DAV:  24    -0.211721437546E+03   -0.46525E-03   -0.18235E-03 10232   0.359E-01    0.212E+00
DAV:  25    -0.211720993806E+03    0.44374E-03   -0.24062E-03  9088   0.426E-01    0.196E+00
DAV:  26    -0.211721077846E+03   -0.84040E-04   -0.65634E-04 12344   0.123E-01    0.192E+00
DAV:  27    -0.211721037777E+03    0.40068E-04   -0.79093E-06  5616   0.234E-02    0.192E+00
DAV:  28    -0.211720981572E+03    0.56205E-04   -0.19281E-05  8104   0.503E-02    0.178E+00
DAV:  29    -0.211720908986E+03    0.72586E-04   -0.10462E-04  9896   0.715E-02    0.156E+00
DAV:  30    -0.211720779986E+03    0.12900E-03   -0.43019E-05  9600   0.564E-02    0.135E+00
DAV:  31    -0.211720639025E+03    0.14096E-03   -0.36193E-05  9160   0.501E-02    0.120E+00
DAV:  32    -0.211720594140E+03    0.44885E-04   -0.24377E-05  7928   0.321E-02    0.111E+00
DAV:  33    -0.211720475809E+03    0.11833E-03   -0.29751E-05  8888   0.507E-02    0.940E-01
DAV:  34    -0.211720264401E+03    0.21141E-03   -0.10358E-04 10584   0.103E-01    0.631E-01
DAV:  35    -0.211720201651E+03    0.62750E-04   -0.61102E-05 12048   0.464E-02    0.507E-01
DAV:  36    -0.211720196446E+03    0.52049E-05   -0.73576E-06  5504   0.206E-02
   1 F= -.21172020E+03 E0= -.21170424E+03  d E =-.319192E-01

Li4AgI5, as DFT relaxed it:
P3m1; a 4.540, b 4.540, c 36.777, α 90.0, β 90.0, γ 120.0
Li 1b 0.333 0.667 0.503
Li 1b 0.333 0.667 0.701
Li 1b 0.333 0.667 0.898
Li 1c 0.667 0.333 0.997
Li 1c 0.667 0.333 0.201
Li 1c 0.667 0.333 0.404
Li 1c 0.667 0.333 0.602
Li 1c 0.667 0.333 0.799
Ag 1b 0.333 0.667 0.097
Ag 1b 0.333 0.667 0.300
I 1b 0.333 0.667 0.020
I 1b 0.333 0.667 0.223
I 1b 0.333 0.667 0.427
I 1b 0.333 0.667 0.626
I 1b 0.333 0.667 0.823
I 1c 0.667 0.333 0.126
I 1c 0.667 0.333 0.329
I 1c 0.667 0.333 0.527
I 1c 0.667 0.333 0.724
I 1c 0.667 0.333 0.922
Li has 4 I at 2.75–2.77 Å; Ag has 4 I at 2.81–2.83 Å.

The relaxation of Li4AgI5 on the coarser k-mesh, printed by the script:
step   energy/eV  volume/Å³  force/(eV/Å)  pressure/GPa  cycles
   1  -336.27977    666.802        0.0709         -0.29      14
   2  -336.28694    653.555        0.0741         0.063      12
   3  -336.28976    656.575        0.0192        -0.017      14

VASP's OSZICAR for Li4AgI5, on the final 6×6×1 k-mesh:
       N       E                     dE             d eps       ncg     rms          rms(c)
DAV:   1    -0.336394423514E+03   -0.33639E+03   -0.57367E+00  1960   0.180E+01    0.501E+00
DAV:   2    -0.336298684824E+03    0.95739E-01   -0.77195E-01  2004   0.106E+01    0.374E+00
DAV:   3    -0.336312594456E+03   -0.13910E-01   -0.25778E-01  2052   0.354E+00    0.221E+00
DAV:   4    -0.336316178174E+03   -0.35837E-02   -0.63902E-02  1952   0.349E+00    0.606E-01
DAV:   5    -0.336316801911E+03   -0.62374E-03   -0.15352E-02  1964   0.158E+00    0.303E-01
DAV:   6    -0.336317412826E+03   -0.61092E-03   -0.45538E-03  2048   0.438E-01    0.325E-01
DAV:   7    -0.336317345767E+03    0.67059E-04   -0.24555E-04  1852   0.116E-01    0.291E-01
DAV:   8    -0.336317331187E+03    0.14580E-04   -0.59838E-04  1872   0.195E-01    0.117E-01
DAV:   9    -0.336317449521E+03   -0.11833E-03   -0.51585E-04  2168   0.213E-01    0.151E-01
DAV:  10    -0.336317429928E+03    0.19593E-04   -0.74482E-05  1700   0.482E-02    0.102E-01
DAV:  11    -0.336317426921E+03    0.30064E-05   -0.54511E-06   952   0.117E-02
   1 F= -.33631743E+03 E0= -.33631743E+03  d E =-.277048E-24

NaGaI4, as DFT relaxed it:
P21/c; a 8.289, b 7.524, c 15.151, α 90.0, β 92.2, γ 90.0
Na 4e 0.153 0.000 0.371
Ga 4e 0.292 0.810 0.598
I 4e 0.941 0.346 0.321
I 4e 0.684 0.160 0.052
I 4e 0.201 0.136 0.574
I 4e 0.453 0.288 0.804
Na has 6 I at 3.10–3.25 Å; Ga has 4 I at 2.54–2.61 Å.

The relaxation of NaGaI4 on the coarser k-mesh, printed by the script:
step   energy/eV  volume/Å³  force/(eV/Å)  pressure/GPa  cycles
   1   -467.4649   1001.387        0.1194        -0.329      20
   2   -467.5106    981.481        0.1258        -0.197      11
   3  -467.55081    963.662        0.0857        -0.109       9
   4  -467.57125    944.326        0.0319             0      11

VASP's OSZICAR for NaGaI4, on the final 3×3×2 k-mesh:
       N       E                     dE             d eps       ncg     rms          rms(c)
DAV:   1    -0.467634660632E+03   -0.46763E+03   -0.57234E+00  2216   0.108E+01    0.680E+00
DAV:   2    -0.467598086555E+03    0.36574E-01   -0.49033E-01  2960   0.428E+00    0.471E+00
DAV:   3    -0.467602723342E+03   -0.46368E-02   -0.12546E-01  3080   0.165E+00    0.262E+00
DAV:   4    -0.467602458729E+03    0.26461E-03   -0.19533E-02  3712   0.457E-01    0.243E+00
DAV:   5    -0.467601106373E+03    0.13524E-02   -0.34515E-03  3144   0.137E-01    0.179E+00
DAV:   6    -0.467597034846E+03    0.40715E-02   -0.43993E-03  2528   0.347E-01    0.243E+00
DAV:   7    -0.467599649884E+03   -0.26150E-02   -0.91665E-04  2752   0.150E-01    0.490E-01
DAV:   8    -0.467599595558E+03    0.54326E-04   -0.38574E-04  3144   0.329E-02    0.624E-01
DAV:   9    -0.467599179256E+03    0.41630E-03   -0.22725E-05  2024   0.202E-02    0.312E-01
DAV:  10    -0.467598893796E+03    0.28546E-03   -0.65393E-06  1648   0.128E-02    0.952E-02
DAV:  11    -0.467598794957E+03    0.98838E-04   -0.72081E-06  1608   0.956E-03    0.159E-01
DAV:  12    -0.467598827444E+03   -0.32487E-04   -0.21210E-06  1536   0.769E-03    0.117E-01
DAV:  13    -0.467598861501E+03   -0.34057E-04   -0.16926E-06  1536   0.711E-03    0.710E-02
DAV:  14    -0.467598901137E+03   -0.39636E-04   -0.16229E-06  1528   0.510E-03    0.204E-02
DAV:  15    -0.467598913871E+03   -0.12734E-04   -0.10247E-06  1488   0.534E-03    0.395E-03
DAV:  16    -0.467598921954E+03   -0.80835E-05   -0.59064E-07  1488   0.375E-03    0.926E-03
DAV:  17    -0.467598927105E+03   -0.51504E-05   -0.40122E-07  1472   0.363E-03
   1 F= -.46759893E+03 E0= -.46759893E+03  d E =-.398353E-11
